# More states and competing phases in DFT: Ba2Ge3Br16

DFT here is VASP in r²SCAN+rVV10.

GeBr4, as DFT relaxed it:
P21/c; a 10.083, b 6.713, c 10.194, α 90.0, β 102.1, γ 90.0
Ge 4e 0.252 0.074 0.137
Br 4e 0.434 0.071 0.313
Br 4e 0.693 0.087 0.042
Br 4e 0.809 0.604 0.920
Br 4e 0.073 0.584 0.697
Ge has 4 Br at 2.28–2.29 Å.

The relaxation of GeBr4 on the coarser k-mesh, printed by the script:
step   energy/eV  volume/Å³  force/(eV/Å)  pressure/GPa  cycles
   1  -276.05739    753.331        0.0384        -0.439       8
   2  -276.10597    738.364         0.045        -0.373      10
   3  -276.19873     704.41        0.0355        -0.188      11
   4  -276.23717    677.213         0.029         0.007      11
   5  -276.23878    668.858        0.0252         0.086      10
   6  -276.24063    672.306        0.0155          0.04      10
   7  -276.23804     679.38        0.0361        -0.059      12
   8  -276.24077    674.712        0.0039        -0.024       8

VASP's OSZICAR for GeBr4, on the final 4×3×3 k-mesh:
       N       E                     dE             d eps       ncg     rms          rms(c)
DAV:   1    -0.276253060185E+03   -0.27625E+03   -0.29845E+00  3808   0.109E+01    0.116E+00
DAV:   2    -0.276238782559E+03    0.14278E-01   -0.23351E-01  4968   0.316E+00    0.926E-01
DAV:   3    -0.276238560914E+03    0.22165E-03   -0.30265E-02  5032   0.101E+00    0.667E-01
DAV:   4    -0.276239551895E+03   -0.99098E-03   -0.44415E-03  4688   0.483E-01    0.205E-01
DAV:   5    -0.276239571806E+03   -0.19911E-04   -0.83572E-04  5460   0.180E-01    0.623E-02
DAV:   6    -0.276239572645E+03   -0.83910E-06   -0.84715E-05  4624   0.380E-02    0.268E-02
DAV:   7    -0.276239561889E+03    0.10756E-04   -0.27807E-05  3480   0.356E-02    0.471E-03
DAV:   8    -0.276239558583E+03    0.33059E-05   -0.29021E-06  2280   0.169E-02
   1 F= -.27623956E+03 E0= -.27623956E+03  d E =-.564779E-19

Ge, as DFT relaxed it:
Fd-3m (origin choice 1); a 5.656, b 5.656, c 5.656, α 90.0, β 90.0, γ 90.0
Ge 8b 0.000 0.000 0.500
Ge has 4 neighbours at 2.45 Å.

The relaxation of Ge on the coarser k-mesh, printed by the script:
step  energy/eV  volume/Å³  force/(eV/Å)  pressure/GPa  cycles
   1  -26.87839     45.948             0        -1.118       7
   2  -26.88089     45.035             0         0.354      12
   3  -26.88108     45.223             0         0.043      13

VASP's OSZICAR for Ge, on the final 10×10×10 k-mesh:
       N       E                     dE             d eps       ncg     rms          rms(c)
DAV:   1    -0.268975492433E+02   -0.26898E+02   -0.48064E-01  3376   0.967E+00    0.520E-01
DAV:   2    -0.268963137974E+02    0.12354E-02   -0.54765E-02  5040   0.352E+00    0.681E-01
DAV:   3    -0.268965299475E+02   -0.21615E-03   -0.89378E-04  4512   0.366E-01    0.558E-01
DAV:   4    -0.268970315838E+02   -0.50164E-03   -0.80670E-04  4128   0.478E-01    0.429E-02
DAV:   5    -0.268970285702E+02    0.30136E-05   -0.36692E-05  4656   0.633E-02    0.438E-03
DAV:   6    -0.268970263322E+02    0.22380E-05   -0.39104E-06  4816   0.231E-02    0.550E-03
DAV:   7    -0.268970264427E+02   -0.11047E-06   -0.49577E-08  2528   0.155E-03
   1 F= -.26897026E+02 E0= -.26897025E+02  d E =-.333023E-05

GeBr3, as DFT relaxed it:
C2/m; a 6.647, b 11.514, c 7.571, α 90.0, β 107.3, γ 90.0
Ge 4i 0.448 0.000 0.332
Br 4i 0.747 0.000 0.240
Br 8j 0.752 0.336 0.227
Ge has 3 Br at 2.29 Å.

The relaxation of GeBr3 on the coarser k-mesh, printed by the script:
step   energy/eV  volume/Å³  force/(eV/Å)  pressure/GPa  cycles
   1  -110.29152    303.798        0.0662        -0.448       8
   2   -110.3108    297.762        0.0704        -0.366       9
   3  -110.35199    276.334        0.0619         0.047      11
   4  -110.35289    276.226        0.0121         0.032      10
   5  -110.35311    276.554        0.0065         0.008      10

VASP's OSZICAR for GeBr3, on the final 4×4×3 k-mesh:
       N       E                     dE             d eps       ncg     rms          rms(c)
DAV:   1    -0.110359839376E+03   -0.11036E+03   -0.13479E+00  1984   0.117E+01    0.845E-01
DAV:   2    -0.110352725131E+03    0.71142E-02   -0.10867E-01  2576   0.415E+00    0.648E-01
DAV:   3    -0.110353257072E+03   -0.53194E-03   -0.10849E-02  2704   0.942E-01    0.465E-01
DAV:   4    -0.110353780855E+03   -0.52378E-03   -0.16702E-03  2480   0.479E-01    0.112E-01
DAV:   5    -0.110353803460E+03   -0.22605E-04   -0.18261E-04  2768   0.110E-01    0.307E-02
DAV:   6    -0.110353799418E+03    0.40429E-05   -0.13292E-05  2152   0.260E-02    0.912E-03
DAV:   7    -0.110353799168E+03    0.24997E-06   -0.18320E-06  1208   0.170E-02
   1 F= -.11035380E+03 E0= -.11035380E+03  d E =-.182822E-20

Ge3Br8, as DFT relaxed it:
F-43c; a 18.291, b 18.291, c 18.291, α 90.0, β 90.0, γ 90.0
Ge 32e 0.173 0.173 0.673
Ge 8b 0.250 0.250 0.750
Ge 8a 0.000 0.000 0.000
Br 96h 0.929 0.365 0.236
Br 32e 0.572 0.072 0.928
Ge has 3 to 12 Br at 2.28–3.89 Å.

The relaxation of Ge3Br8 on the coarser k-mesh, printed by the script:
step   energy/eV  volume/Å³  force/(eV/Å)  pressure/GPa  cycles
   1  -605.13889   1836.602        0.2108        -0.513       9
   2  -605.27117   1800.114         0.212        -0.496      10
   3  -605.48996   1739.341        0.2131        -0.461      11
   4  -605.69348   1679.952        0.2035        -0.407      10
   5  -605.86134    1621.93        0.1825        -0.291      10
   6  -605.97589    1565.26        0.1287        -0.141      10
   7  -606.00627   1509.926        0.0239         0.089      10
   8  -606.00769   1522.427        0.0182         0.003      12
   9  -606.01047   1529.814        0.0093          0.01      10

VASP's OSZICAR for Ge3Br8, on the final 2×2×2 k-mesh:
       N       E                     dE             d eps       ncg     rms          rms(c)
DAV:   1    -0.606206379853E+03   -0.60621E+03   -0.67418E+00  1768   0.125E+01    0.171E+00
DAV:   2    -0.606187165152E+03    0.19215E-01   -0.59450E-01  2208   0.391E+00    0.117E+00
DAV:   3    -0.606189647895E+03   -0.24827E-02   -0.83806E-02  2440   0.138E+00    0.848E-01
DAV:   4    -0.606192291100E+03   -0.26432E-02   -0.10277E-02  2280   0.462E-01    0.358E-01
DAV:   5    -0.606192508236E+03   -0.21714E-03   -0.15227E-03  2648   0.170E-01    0.956E-02
DAV:   6    -0.606192475578E+03    0.32659E-04   -0.21882E-04  2008   0.606E-02    0.403E-02
DAV:   7    -0.606192462802E+03    0.12776E-04   -0.23648E-05  1048   0.445E-02
   1 F= -.60619246E+03 E0= -.60619246E+03  d E =-.354847E-20

GeBr2, as DFT relaxed it:
P21/c; a 11.742, b 9.009, c 6.931, α 90.0, β 102.3, γ 90.0
Ge 4e 0.991 0.130 0.725
Ge 4e 0.547 0.346 0.786
Br 4e 0.662 0.122 0.735
Br 4e 0.116 0.331 0.601
Br 4e 0.862 0.436 0.822
Br 4e 0.401 0.200 0.941
Ge has 3 or 4 Br at 2.49–2.94 Å.

The relaxation of GeBr2 on the coarser k-mesh, printed by the script:
step   energy/eV  volume/Å³  force/(eV/Å)  pressure/GPa  cycles
   1  -329.62989    834.164        0.1266         -0.74      10
   2  -329.72889    817.573         0.135        -0.681      10
   3  -329.82374    801.784        0.1346        -0.625      11
   4  -329.90654    787.425        0.1392        -0.553      11
   5   -329.9855    772.671        0.1368        -0.472      10
   6  -330.06033    756.683        0.1202        -0.361      10
   7  -330.11012     741.89         0.094        -0.218      10
   8  -330.14416    721.698        0.0606          0.02      10
   9  -330.14785    713.987        0.0336         0.079       9
  10  -330.15122    716.505        0.0175         0.054      11

VASP's OSZICAR for GeBr2, on the final 4×3×2 k-mesh:
       N       E                     dE             d eps       ncg     rms          rms(c)
DAV:   1    -0.330222031033E+03   -0.33022E+03   -0.57550E+00  4368   0.184E+01    0.133E+00
DAV:   2    -0.330152109445E+03    0.69922E-01   -0.55868E-01  4984   0.750E+00    0.853E-01
DAV:   3    -0.330156829676E+03   -0.47202E-02   -0.92098E-02  5768   0.193E+00    0.861E-01
DAV:   4    -0.330158092290E+03   -0.12626E-02   -0.37461E-03  5328   0.458E-01    0.696E-01
DAV:   5    -0.330159083246E+03   -0.99096E-03   -0.24730E-03  4448   0.360E-01    0.184E-01
DAV:   6    -0.330159069629E+03    0.13618E-04   -0.44285E-04  5632   0.171E-01    0.630E-02
DAV:   7    -0.330159040063E+03    0.29566E-04   -0.23207E-05  2776   0.341E-02    0.223E-02
DAV:   8    -0.330159025854E+03    0.14209E-04   -0.13433E-05  1936   0.225E-02    0.748E-03
DAV:   9    -0.330159024600E+03    0.12533E-05   -0.66354E-06  1920   0.246E-02
   1 F= -.33015902E+03 E0= -.33015902E+03  d E =-.768359E-16
